# Thermal conductivity of the lattice: PoGeO3, polymorph S4

The DFT runs are in VASP (r²SCAN+rVV10).

The nominal charges in PoGeO3 are Po +2, Ge +4 and O -2.

Thermal conductivity of the lattice of polymorph S4, from three-phonon and isotope scattering in PET-MAD (phono3py, relaxation times, with the terms between branches)
| T (K) | Mean over directions (W/(m K)) | Share from coherence between branches |
| --- | --- | --- |
| 100 | 1.39 | 7% |
| 200 | 0.865 | 26% |
| 300 | 0.734 | 41% |
| 600 | 0.640 | 66% |
| 900 | 0.625 | 76% |

At 300 K, in W/(m K)
| Mean | Error bar | Along a | Along b | Along c | Mean with 30 nm grains |
| --- | --- | --- | --- | --- | --- |
| 0.73 | ±0.20 | 0.867 | 0.748 | 0.520 | 0.637 |

Sources of the error bar of S4, added in quadrature
| Source | Arithmetic | Change (W/(m K)) |
| --- | --- | --- |
| Mesh, carried on to an endless one | (0.734 − 0.677)/(∛(180/84) − 1) | 0.197 |
| Range of the constants | 0.698 − 0.677 | 0.021 |
| The potential against DFT, in the particle part | 0.432 × (0.94²/0.97^3.5 − 1) | −0.007 |
| The potential against DFT, in the coherence | 0.302 × (1/√0.97 − 1) | 0.005 |

Diffusivity κ/C and effusivity √(κC) of S4, from the mean conductivity and the harmonic heat capacity
| T (K) | κ (W/(m K)) | C (MJ/(m³ K)) | Diffusivity (mm²/s) | Effusivity (W √s/(m² K)) |
| --- | --- | --- | --- | --- |
| 100 | 1.39 | 1.05 | 1.32 | 1210 |
| 300 | 0.734 | 1.94 | 0.378 | 1190 |
| 600 | 0.640 | 2.31 | 0.277 | 1220 |

The modes of S4 at 300 K, with medians weighted by the heat carried as particles
| Median frequency (THz) | Speed (km/s) | Lifetime (ps) | Mean free path (nm) |
| --- | --- | --- | --- |
| 1.2 | 1.15 | 4.7 | 4.7 |

Anharmonicity of S4
| T (K) | Width ÷ frequency, capped at 100%, mean by heat capacity | Heat capacity in overdamped modes | Anharmonic share of the rms force |
| --- | --- | --- | --- |
| 100 | 1.0% | 0.0% | 20% |
| 300 | 3.1% | 0.0% | 25% |
| 600 | 5.9% | 0.0% | 34% |

The potential's forces over r²SCAN+rVV10's, in a shaken cell of S4
| Part | Ratio | Rms miss |
| --- | --- | --- |
| Harmonic | 0.97 | 6% |
| Anharmonic | 0.94 | 9% |

Limits and warnings
The bar is the mean's alone, and covers the mesh and the range of the third-order constants, and the potential's difference from DFT. It doesn't cover the harmonic supercell's size, four-phonon scattering, the shift of frequencies with temperature or defects, which may matter more.
This is the lattice's part alone. If it is a metal, as in the DFT that relaxed it, the electrons carry heat too and scatter the phonons, and both are left out.
For these phonons DFT's structure of S4 was relaxed afresh in PET-MAD, which changed it by −0.7% in volume and up to 0.30 Å in an atom's place. The phonons are those of the result, which can differ from the search's structure too.
With the force constants interpolated between the supercell's own wave vectors, S4 has imaginary modes down to 0.22i THz, which are left out of any sum that meets them. At q = (−1/30, −1/15, 4/15) in the conventional cell's reciprocal axes, interpolation gives 0.22i THz, and a supercell that holds that wave vector gives 0.39 THz. So that mode is an artefact of the interpolation.
No separate long-range electric term is added to the phonons, so the splitting of longitudinal from transverse optical modes is missing at Γ and rough near it.
The values are for a perfect crystal, and assume that the phase survives at each temperature.

Potential
The potential here is PET-MAD (pet-mad-s v1.6.0), an open one that learned r²SCAN and covers these elements. It has no spin–orbit coupling, and no bar covers that. Po is given a mass of 208.98, and the heat and damage of radioactive decay are left out.

Wall time and hardware
The test of anharmonicity, the third-order constants and phono3py's three runs, in PET-MAD, for S4 (30 atoms in the cell): 10,739 s on 60 CPU cores, of which the potential used 12.
Three self-consistent points with forces in r²SCAN+rVV10 (VASP, without symmetry), for S4 (30 atoms in the cell): 22 min on 60 CPU cores.


The mesh misses the longest sound waves, which its part of the bar doesn't cover. In other structures that left the conductivity
  too low as a rule, most of all when cold. The Lorentzian lines also overstate the terms between branches, by up to 3% of the
  mean at 300 K in a rough test with damped oscillators, and by more when hot.